# Ordering by a cluster expansion and Monte Carlo: K5Mn5Se3Br9

DFT here is VASP in r²SCAN+rVV10.

## The cells

The lattice of K5Mn5Se3Br9 (F3), in its primitive cell (Å, degrees and fractional coordinates), with the shared sites' fillings Se 0.25, Br 0.75
P-1; a 8.083, b 12.673, c 13.907, α 101.0, β 106.8, γ 99.2
K 0.339 0.833 0.513
Mn 0.500 0.500 0.000
Mn 0.225 0.960 0.222
K 0.672 0.419 0.389
Mn 0.408 0.650 0.244
Mn 0.775 0.040 0.778
K 0.463 0.195 0.084
Mn 0.592 0.350 0.756
K 0.019 0.800 0.893
K 0.661 0.167 0.487
Se/Br 0.534 0.915 0.354
Se/Br 0.677 0.822 0.712
Se/Br 0.397 0.931 0.087
Se/Br 0.520 0.381 0.587
Se/Br 0.290 0.428 0.107
Se/Br 0.466 0.085 0.646
Se/Br 0.627 0.701 0.155
Se/Br 0.007 0.383 0.587
Se/Br 0.480 0.619 0.413
Se/Br 0.090 0.069 0.904
Se/Br 0.323 0.178 0.288
Se/Br 0.373 0.299 0.845
K 0.841 0.811 0.525
Mn 0.000 0.500 0.000
Mn 0.720 0.959 0.223
K 0.328 0.581 0.611
Mn 0.913 0.657 0.246
Mn 0.280 0.041 0.777
K 0.981 0.200 0.107
Mn 0.087 0.343 0.754
K 0.537 0.805 0.916
K 0.159 0.189 0.475
Se/Br 0.034 0.919 0.356
Se/Br 0.195 0.825 0.712
Se/Br 0.910 0.931 0.096
Se/Br 0.222 0.581 0.896
Se/Br 0.778 0.419 0.104
Se/Br 0.966 0.081 0.644
Se/Br 0.125 0.699 0.151
Se/Br 0.710 0.572 0.893
Se/Br 0.993 0.617 0.413
Se/Br 0.603 0.069 0.913
Se/Br 0.805 0.175 0.288
Se/Br 0.875 0.301 0.849

The last line of VASP's OSZICAR on the fine mesh, in eV for the primitive cell
F3-3, 44 atoms: 1 F= -.62519480E+03 E0= -.62519480E+03  d E =-.979180E-32  mag=    49.9990
F3-1, 44 atoms: 1 F= -.62517859E+03 E0= -.62517859E+03  d E =-.160180E-44  mag=    49.9996
F3-13, 44 atoms: 1 F= -.62501286E+03 E0= -.62501286E+03  d E =-.358254E-67  mag=    49.9998
F3-37, 44 atoms: 1 F= -.62480221E+03 E0= -.62480221E+03  d E =-.112140E-12  mag=    49.9996
O5, 44 atoms: 1 F= -.62371730E+03 E0= -.62371730E+03  d E =-.964731E-33  mag=    49.9995
O6, 44 atoms: 1 F= -.62371160E+03 E0= -.62371160E+03  d E =-.438570E-43  mag=    49.9996
O7, 44 atoms: 1 F= -.62331681E+03 E0= -.62331681E+03  d E =-.140202E-33  mag=    50.0003
O8, 44 atoms: 1 F= -.62329167E+03 E0= -.62329167E+03  d E =-.125068E-68  mag=    50.0002
O9, 44 atoms: 1 F= -.62328457E+03 E0= -.62328457E+03  d E =-.372841E-49  mag=    50.0001
O10, 44 atoms: 1 F= -.62327603E+03 E0= -.62327603E+03  d E =-.244218E-58  mag=    49.9991
O11, 44 atoms: 1 F= -.62312756E+03 E0= -.62312756E+03  d E =-.308448E-58  mag=    50.0003
O12, 44 atoms: 1 F= -.62309148E+03 E0= -.62309148E+03  d E =-.132060E-41  mag=    50.0002
O13, 44 atoms: 1 F= -.62292341E+03 E0= -.62292341E+03  d E =-.426756E-53  mag=    50.0001
O14, 44 atoms: 1 F= -.62239481E+03 E0= -.62239481E+03  d E =-.198357E-12  mag=    50.0000
O15, 44 atoms: 1 F= -.62221189E+03 E0= -.62221189E+03  d E =-.112980E-46  mag=    49.9994

Orderings in DFT, in meV per atom from the lowest. Those without an earlier name are named O with their rank
| Ordering | Atoms | Space group | Volume (Å³/atom) | Gap in r²SCAN+rVV10 (eV) | DFT | Predicted with it left out |
| --- | --- | --- | --- | --- | --- | --- |
| F3-3 | 44 | P1 | 28.57 | 1.691 | 0.00 | −0.76 |
| F3-1 | 44 | P1 | 28.68 | 1.390 | 0.37 | 1.44 |
| F3-13 | 44 | P-1 | 28.53 | 1.565 | 4.13 | 10.09 |
| F3-37 | 44 | P1 | 28.63 | 1.583 | 8.92 | 12.04 |
| O5 | 44 | P1 | 29.02 | 1.472 | 33.58 | 28.87 |
| O6 | 44 | P1 | 29.09 | 1.253 | 33.71 | 28.25 |
| O7 | 44 | P1 | 28.86 | 1.424 | 42.68 | 36.84 |
| O8 | 44 | P1 | 29.20 | 1.181 | 43.25 | 48.49 |
| O9 | 44 | P1 | 29.21 | 1.474 | 43.41 | 47.82 |
| O10 | 44 | P1 | 29.10 | 1.702 | 43.61 | 37.32 |
| O11 | 44 | P1 | 29.10 | 1.524 | 46.98 | 47.69 |
| O12 | 44 | P1 | 29.25 | 0.632 | 47.80 | 53.27 |
| O13 | 44 | P1 | 29.19 | 1.417 | 51.62 | 52.76 |
| O14 | 44 | P1 | 29.22 | 1.008 | 63.64 | 58.41 |
| O15 | 44 | P1 | 29.42 | 1.117 | 67.79 | 69.95 |

## The lowest new orderings as DFT relaxed them

O5: a 8.057, b 12.586, c 13.754, α 100.5, β 106.8, γ 99.5
K 0.340 0.838 0.520
Mn 0.491 0.498 0.005
Mn 0.222 0.956 0.236
K 0.653 0.409 0.358
Mn 0.416 0.622 0.232
Mn 0.773 0.041 0.774
K 0.478 0.197 0.075
Mn 0.581 0.369 0.761
K 0.020 0.794 0.897
K 0.667 0.164 0.484
Br 0.531 0.911 0.359
Br 0.679 0.818 0.710
Br 0.397 0.936 0.098
Br 0.514 0.387 0.577
Se 0.307 0.423 0.121
Br 0.459 0.097 0.631
Se 0.623 0.699 0.144
Br 0.998 0.384 0.583
Br 0.486 0.621 0.421
Br 0.100 0.061 0.916
Br 0.319 0.173 0.286
Se 0.376 0.312 0.854
K 0.849 0.821 0.524
Mn 0.046 0.489 0.015
Mn 0.727 0.929 0.225
K 0.330 0.591 0.637
Mn 0.924 0.707 0.265
Mn 0.296 0.072 0.782
K 0.970 0.202 0.092
Mn 0.071 0.285 0.730
K 0.526 0.811 0.914
K 0.149 0.178 0.475
Se 0.032 0.913 0.354
Br 0.192 0.820 0.713
Br 0.910 0.935 0.087
Br 0.206 0.582 0.896
Br 0.799 0.430 0.103
Se 0.969 0.082 0.653
Br 0.129 0.694 0.149
Br 0.687 0.578 0.872
Br 0.996 0.611 0.411
Se 0.600 0.065 0.898
Br 0.797 0.160 0.278
Br 0.876 0.317 0.850
Energy 33.58 meV per atom.

O6: a 8.051, b 12.636, c 13.702, α 100.1, β 107.2, γ 98.7
K 0.340 0.836 0.519
Mn 0.507 0.501 0.993
Mn 0.230 0.956 0.232
K 0.663 0.407 0.367
Mn 0.418 0.632 0.233
Mn 0.774 0.040 0.771
K 0.456 0.200 0.071
Mn 0.547 0.287 0.730
K 0.027 0.802 0.894
K 0.661 0.168 0.491
Br 0.534 0.918 0.363
Br 0.676 0.819 0.709
Br 0.398 0.938 0.094
Br 0.522 0.385 0.581
Br 0.325 0.427 0.141
Se 0.473 0.085 0.651
Se 0.639 0.710 0.158
Br 0.003 0.387 0.584
Br 0.485 0.618 0.420
Se 0.081 0.062 0.897
Br 0.316 0.171 0.285
Se 0.372 0.308 0.850
K 0.846 0.810 0.521
Mn 0.968 0.510 0.983
Mn 0.721 0.931 0.224
K 0.347 0.591 0.642
Mn 0.887 0.616 0.225
Mn 0.270 0.071 0.779
K 0.974 0.207 0.087
Mn 0.120 0.395 0.778
K 0.526 0.802 0.918
K 0.161 0.187 0.482
Br 0.045 0.928 0.364
Br 0.200 0.819 0.712
Br 0.915 0.938 0.094
Se 0.216 0.577 0.910
Se 0.795 0.435 0.096
Br 0.958 0.069 0.620
Br 0.139 0.710 0.165
Br 0.703 0.591 0.877
Br 0.001 0.612 0.416
Br 0.602 0.060 0.917
Br 0.795 0.156 0.280
Br 0.875 0.309 0.846
Energy 33.71 meV per atom.

## Every temperature

Canonical Monte Carlo (mchammer), cooling 16 boxes of 6×4×4 cells with 2304 shared sites, for about 104 kept sweeps at each temperature. Energies are from the lowest ordering in DFT, and ± is the standard error over the boxes. Vibrations are left out. The random limit has 85.90 meV per atom (its height over the lowest ordering's fitted energy varies by ± 3.09 over refits) and an entropy of 0.3067 k per atom, from which the rest is integrated. Its error grows on cooling, and can take it below zero
| T (K) | Energy (meV/atom) | Heat capacity (k per shared site) | Entropy (k/atom) | Free energy (meV/atom) |
| --- | --- | --- | --- | --- |
| 40000 | 77.15 ± 0.10 | 0.004 ± 0.000 | 0.3055 | −975.75 |
| 16000 | 65.69 ± 0.10 | 0.024 ± 0.002 | 0.2996 | −347.44 |
| 9000 | 52.06 ± 0.09 | 0.070 ± 0.005 | 0.2859 | −169.68 |
| 6000 | 38.89 ± 0.06 | 0.128 ± 0.008 | 0.2647 | −97.96 |
| 4000 | 24.75 ± 0.05 | 0.172 ± 0.007 | 0.2305 | −54.70 |
| 3853 | 23.46 ± 0.02 | 0.181 ± 0.005 | 0.2267 | −51.81 |
| 3705 | 22.21 ± 0.04 | 0.184 ± 0.004 | 0.2228 | −48.94 |
| 3557 | 20.80 ± 0.04 | 0.186 ± 0.005 | 0.2183 | −46.12 |
| 3409 | 19.55 ± 0.03 | 0.193 ± 0.004 | 0.2142 | −43.37 |
| 3261 | 18.25 ± 0.03 | 0.193 ± 0.003 | 0.2096 | −40.66 |
| 3112 | 16.87 ± 0.02 | 0.190 ± 0.004 | 0.2046 | −38.00 |
| 3000 | 15.93 ± 0.03 | 0.194 ± 0.006 | 0.2010 | −36.04 |
| 2816 | 14.18 ± 0.02 | 0.195 ± 0.003 | 0.1940 | −32.91 |
| 2668 | 12.91 ± 0.02 | 0.188 ± 0.003 | 0.1887 | −30.47 |
| 2520 | 11.52 ± 0.02 | 0.185 ± 0.004 | 0.1825 | −28.10 |
| 2400 | 10.48 ± 0.02 | 0.198 ± 0.004 | 0.1776 | −26.24 |
| 2000 | 7.04 ± 0.04 | 0.160 ± 0.007 | 0.1592 | −20.41 |
| 1700 | 4.53 ± 0.03 | 0.151 ± 0.008 | 0.1434 | −16.48 |
| 1450 | 2.61 ± 0.03 | 0.150 ± 0.009 | 0.1292 | −13.53 |
| 1200 | 0.84 ± 0.03 | 0.140 ± 0.010 | 0.1135 | −10.90 |
| 1050 | −0.06 ± 0.02 | 0.123 ± 0.006 | 0.1042 | −9.49 |
| 900 | −0.83 ± 0.02 | 0.102 ± 0.005 | 0.0950 | −8.20 |
| 780 | −1.40 ± 0.02 | 0.091 ± 0.005 | 0.0871 | −7.25 |
| 680 | −1.77 ± 0.01 | 0.070 ± 0.004 | 0.0812 | −6.53 |
| 600 | −2.05 ± 0.01 | 0.072 ± 0.003 | 0.0761 | −5.98 |
| 520 | −2.33 ± 0.01 | 0.063 ± 0.005 | 0.0702 | −5.48 |
| 450 | −2.57 ± 0.01 | 0.066 ± 0.005 | 0.0645 | −5.07 |
| 390 | −2.77 ± 0.01 | 0.070 ± 0.006 | 0.0589 | −4.75 |
| 340 | −2.94 ± 0.01 | 0.068 ± 0.005 | 0.0533 | −4.51 |
| 300 | −3.09 ± 0.01 | 0.051 ± 0.005 | 0.0480 | −4.33 |
| 260 | −3.24 ± 0.01 | 0.059 ± 0.006 | 0.0417 | −4.17 |
| 225 | −3.35 ± 0.01 | 0.058 ± 0.006 | 0.0365 | −4.06 |
| 195 | −3.44 ± 0.01 | 0.056 ± 0.009 | 0.0314 | −3.97 |
| 170 | −3.50 ± 0.01 | 0.030 ± 0.005 | 0.0277 | −3.90 |
| 145 | −3.56 ± 0.01 | 0.016 ± 0.004 | 0.0235 | −3.85 |
| 125 | −3.59 ± 0.00 | 0.009 ± 0.003 | 0.0206 | −3.81 |
| 105 | −3.61 ± 0.00 | 0.008 ± 0.001 | 0.0189 | −3.78 |
| 90 | −3.62 ± 0.00 | 0.006 ± 0.002 | 0.0175 | −3.75 |
| 75 | −3.63 ± 0.00 | 0.003 ± 0.001 | 0.0160 | −3.73 |
| 62 | −3.64 ± 0.00 | 0.009 ± 0.004 | 0.0145 | −3.71 |
| 50 | −3.65 ± 0.00 | 0.003 ± 0.001 | 0.0124 | −3.70 |
| 40 | −3.65 ± 0.00 | 0.003 ± 0.001 | 0.0102 | −3.69 |

Order of Se/Br in those boxes. α is the Warren–Cowley parameter of a shell, with its number of neighbours: negative where unlike neighbours are commoner than by chance. The strongest wave's share of the occupations' variance, and the correlation beyond a quarter of the box along each axis (a root mean square), are near 0 without long-range order. Both leave out the order that comes from each element's preference for kinds of site, which the next table has, so they are also 0 in a crystal that is fully ordered in that way
| T (K) | α at 3.49 Å (0.167) | α at 3.60 Å (0.167) | α at 3.99 Å (7.67) | α at 4.38 Å (1.5) | α at 4.63 Å (0.167) | Strongest wave | Far along a | Far along b | Far along c |
| --- | --- | --- | --- | --- | --- | --- | --- | --- | --- |
| 40000 | −0.014 | −0.013 | −0.013 | −0.026 | −0.029 | 0.031 | 0.02 | 0.02 | 0.02 |
| 16000 | −0.037 | −0.018 | −0.021 | −0.066 | −0.032 | 0.031 | 0.02 | 0.02 | 0.02 |
| 9000 | −0.062 | −0.030 | −0.023 | −0.128 | −0.045 | 0.029 | 0.02 | 0.02 | 0.02 |
| 6000 | −0.051 | −0.025 | −0.011 | −0.222 | −0.026 | 0.028 | 0.02 | 0.02 | 0.02 |
| 4000 | −0.044 | 0.029 | 0.015 | −0.344 | 0.002 | 0.026 | 0.02 | 0.02 | 0.02 |
| 3853 | −0.024 | 0.044 | 0.018 | −0.359 | −0.001 | 0.026 | 0.02 | 0.02 | 0.02 |
| 3705 | −0.030 | 0.047 | 0.021 | −0.370 | 0.011 | 0.026 | 0.02 | 0.02 | 0.02 |
| 3557 | −0.015 | 0.054 | 0.023 | −0.384 | 0.025 | 0.025 | 0.02 | 0.02 | 0.02 |
| 3409 | −0.005 | 0.068 | 0.027 | −0.399 | 0.035 | 0.025 | 0.02 | 0.02 | 0.02 |
| 3261 | 0.003 | 0.077 | 0.030 | −0.413 | 0.046 | 0.025 | 0.02 | 0.02 | 0.02 |
| 3112 | 0.006 | 0.095 | 0.034 | −0.428 | 0.055 | 0.024 | 0.02 | 0.02 | 0.02 |
| 3000 | 0.016 | 0.107 | 0.036 | −0.439 | 0.061 | 0.024 | 0.02 | 0.02 | 0.02 |
| 2816 | 0.033 | 0.128 | 0.040 | −0.459 | 0.085 | 0.023 | 0.02 | 0.02 | 0.02 |
| 2668 | 0.043 | 0.154 | 0.043 | −0.475 | 0.097 | 0.023 | 0.02 | 0.02 | 0.02 |
| 2520 | 0.060 | 0.179 | 0.046 | −0.493 | 0.121 | 0.022 | 0.02 | 0.02 | 0.02 |
| 2400 | 0.069 | 0.198 | 0.049 | −0.505 | 0.136 | 0.022 | 0.02 | 0.02 | 0.02 |
| 2000 | 0.131 | 0.267 | 0.054 | −0.551 | 0.221 | 0.020 | 0.02 | 0.02 | 0.02 |
| 1700 | 0.190 | 0.347 | 0.055 | −0.589 | 0.304 | 0.019 | 0.02 | 0.02 | 0.02 |
| 1450 | 0.246 | 0.423 | 0.055 | −0.617 | 0.382 | 0.018 | 0.02 | 0.02 | 0.02 |
| 1200 | 0.329 | 0.505 | 0.053 | −0.648 | 0.463 | 0.016 | 0.01 | 0.01 | 0.02 |
| 1050 | 0.378 | 0.555 | 0.054 | −0.661 | 0.506 | 0.015 | 0.01 | 0.01 | 0.01 |
| 900 | 0.428 | 0.607 | 0.053 | −0.675 | 0.548 | 0.014 | 0.01 | 0.01 | 0.01 |
| 780 | 0.485 | 0.652 | 0.056 | −0.686 | 0.572 | 0.014 | 0.01 | 0.01 | 0.01 |
| 680 | 0.526 | 0.698 | 0.060 | −0.692 | 0.578 | 0.014 | 0.01 | 0.01 | 0.01 |
| 600 | 0.568 | 0.731 | 0.064 | −0.697 | 0.577 | 0.014 | 0.01 | 0.01 | 0.01 |
| 520 | 0.616 | 0.773 | 0.070 | −0.703 | 0.582 | 0.013 | 0.01 | 0.01 | 0.01 |
| 450 | 0.668 | 0.812 | 0.076 | −0.706 | 0.576 | 0.013 | 0.01 | 0.01 | 0.01 |
| 390 | 0.717 | 0.848 | 0.082 | −0.709 | 0.564 | 0.013 | 0.01 | 0.01 | 0.01 |
| 340 | 0.764 | 0.881 | 0.089 | −0.711 | 0.542 | 0.013 | 0.01 | 0.01 | 0.01 |
| 300 | 0.814 | 0.905 | 0.095 | −0.712 | 0.530 | 0.013 | 0.01 | 0.01 | 0.01 |
| 260 | 0.859 | 0.934 | 0.102 | −0.714 | 0.512 | 0.013 | 0.01 | 0.01 | 0.01 |
| 225 | 0.894 | 0.954 | 0.105 | −0.716 | 0.515 | 0.012 | 0.01 | 0.01 | 0.01 |
| 195 | 0.929 | 0.971 | 0.109 | −0.718 | 0.505 | 0.011 | 0.01 | 0.01 | 0.01 |
| 170 | 0.950 | 0.983 | 0.110 | −0.722 | 0.521 | 0.012 | 0.01 | 0.01 | 0.01 |
| 145 | 0.973 | 0.994 | 0.113 | −0.722 | 0.509 | 0.011 | 0.01 | 0.01 | 0.01 |
| 125 | 0.987 | 0.996 | 0.113 | −0.724 | 0.519 | 0.011 | 0.01 | 0.01 | 0.01 |
| 105 | 0.991 | 0.999 | 0.109 | −0.730 | 0.568 | 0.010 | 0.01 | 0.01 | 0.01 |
| 90 | 0.995 | 1.000 | 0.109 | −0.731 | 0.581 | 0.009 | 0.01 | 0.01 | 0.01 |
| 75 | 0.996 | 1.000 | 0.105 | −0.736 | 0.627 | 0.008 | 0.01 | 0.01 | 0.01 |
| 62 | 0.998 | 1.000 | 0.101 | −0.741 | 0.669 | 0.007 | 0.01 | 0.01 | 0.01 |
| 50 | 0.998 | 1.000 | 0.096 | −0.747 | 0.725 | 0.006 | 0.01 | 0.01 | 0.01 |
| 40 | 0.999 | 1.000 | 0.093 | −0.752 | 0.767 | 0.005 | 0.01 | 0.01 | 0.01 |

The three sizes side by side, as 4×2×2 / 4×4×2 / 6×4×4 cells, with about 2667 / 659 / 104 kept sweeps at each temperature. A larger box whose energy stays above a smaller one's may have fallen out of equilibrium, and its entropy is then too high
| T (K) | Energy (meV/atom) | Heat capacity (k per shared site) | Strongest wave of Se/Br |
| --- | --- | --- | --- |
| 40000 | 77.34 / 77.45 / 77.15 | 0.00 / 0.00 / 0.00 | 0.15 / 0.09 / 0.03 |
| 16000 | 65.71 / 65.50 / 65.69 | 0.03 / 0.02 / 0.02 | 0.15 / 0.08 / 0.03 |
| 9000 | 51.63 / 51.88 / 52.06 | 0.07 / 0.07 / 0.07 | 0.14 / 0.08 / 0.03 |
| 6000 | 38.61 / 38.79 / 38.89 | 0.12 / 0.12 / 0.13 | 0.13 / 0.08 / 0.03 |
| 4000 | 24.55 / 24.62 / 24.75 | 0.18 / 0.18 / 0.17 | 0.12 / 0.07 / 0.03 |
| 3853 | 23.36 / 23.36 / 23.46 | 0.18 / 0.18 / 0.18 | 0.12 / 0.07 / 0.03 |
| 3705 | 22.11 / 22.11 / 22.21 | 0.18 / 0.18 / 0.18 | 0.12 / 0.07 / 0.03 |
| 3557 | 20.82 / 20.84 / 20.80 | 0.19 / 0.19 / 0.19 | 0.12 / 0.07 / 0.03 |
| 3409 | 19.47 / 19.52 / 19.55 | 0.19 / 0.19 / 0.19 | 0.11 / 0.07 / 0.02 |
| 3261 | 18.12 / 18.22 / 18.25 | 0.19 / 0.19 / 0.19 | 0.11 / 0.06 / 0.02 |
| 3112 | 16.79 / 16.87 / 16.87 | 0.19 / 0.19 / 0.19 | 0.11 / 0.06 / 0.02 |
| 3000 | 15.74 / 15.87 / 15.93 | 0.19 / 0.20 / 0.19 | 0.11 / 0.06 / 0.02 |
| 2816 | 14.10 / 14.18 / 14.18 | 0.19 / 0.20 / 0.19 | 0.11 / 0.06 / 0.02 |
| 2668 | 12.77 / 12.85 / 12.91 | 0.19 / 0.19 / 0.19 | 0.10 / 0.06 / 0.02 |
| 2520 | 11.51 / 11.51 / 11.52 | 0.19 / 0.19 / 0.19 | 0.10 / 0.06 / 0.02 |
| 2400 | 10.39 / 10.41 / 10.48 | 0.19 / 0.19 / 0.20 | 0.10 / 0.06 / 0.02 |
| 2000 | 6.96 / 7.01 / 7.04 | 0.18 / 0.17 / 0.16 | 0.09 / 0.05 / 0.02 |
| 1700 | 4.47 / 4.47 / 4.53 | 0.17 / 0.17 / 0.15 | 0.08 / 0.05 / 0.02 |
| 1450 | 2.63 / 2.59 / 2.61 | 0.16 / 0.16 / 0.15 | 0.08 / 0.05 / 0.02 |
| 1200 | 0.83 / 0.85 / 0.84 | 0.14 / 0.14 / 0.14 | 0.07 / 0.04 / 0.02 |
| 1050 | −0.07 / −0.05 / −0.06 | 0.12 / 0.13 / 0.12 | 0.06 / 0.04 / 0.02 |
| 900 | −0.86 / −0.85 / −0.83 | 0.10 / 0.11 / 0.10 | 0.06 / 0.04 / 0.01 |
| 780 | −1.41 / −1.38 / −1.40 | 0.09 / 0.09 / 0.09 | 0.06 / 0.03 / 0.01 |
| 680 | −1.78 / −1.79 / −1.77 | 0.08 / 0.07 / 0.07 | 0.05 / 0.03 / 0.01 |
| 600 | −2.09 / −2.08 / −2.05 | 0.07 / 0.07 / 0.07 | 0.05 / 0.03 / 0.01 |
| 520 | −2.36 / −2.34 / −2.33 | 0.07 / 0.07 / 0.06 | 0.05 / 0.03 / 0.01 |
| 450 | −2.58 / −2.57 / −2.57 | 0.08 / 0.07 / 0.07 | 0.05 / 0.03 / 0.01 |
| 390 | −2.79 / −2.76 / −2.77 | 0.07 / 0.08 / 0.07 | 0.05 / 0.03 / 0.01 |
| 340 | −2.95 / −2.95 / −2.94 | 0.08 / 0.08 / 0.07 | 0.04 / 0.03 / 0.01 |
| 300 | −3.11 / −3.11 / −3.09 | 0.08 / 0.08 / 0.05 | 0.04 / 0.03 / 0.01 |
| 260 | −3.27 / −3.24 / −3.24 | 0.07 / 0.08 / 0.06 | 0.04 / 0.03 / 0.01 |
| 225 | −3.39 / −3.36 / −3.35 | 0.07 / 0.06 / 0.06 | 0.04 / 0.03 / 0.01 |
| 195 | −3.49 / −3.44 / −3.44 | 0.06 / 0.06 / 0.06 | 0.04 / 0.03 / 0.01 |
| 170 | −3.55 / −3.52 / −3.50 | 0.05 / 0.04 / 0.03 | 0.04 / 0.03 / 0.01 |
| 145 | −3.59 / −3.58 / −3.56 | 0.04 / 0.04 / 0.02 | 0.03 / 0.02 / 0.01 |
| 125 | −3.61 / −3.60 / −3.59 | 0.02 / 0.03 / 0.01 | 0.03 / 0.02 / 0.01 |
| 105 | −3.62 / −3.63 / −3.61 | 0.01 / 0.01 / 0.01 | 0.03 / 0.02 / 0.01 |
| 90 | −3.63 / −3.63 / −3.62 | 0.01 / 0.01 / 0.01 | 0.02 / 0.02 / 0.01 |
| 75 | −3.64 / −3.64 / −3.63 | 0.01 / 0.01 / 0.00 | 0.02 / 0.02 / 0.01 |
| 62 | −3.65 / −3.65 / −3.64 | 0.02 / 0.01 / 0.01 | 0.02 / 0.01 / 0.01 |
| 50 | −3.66 / −3.66 / −3.65 | 0.02 / 0.01 / 0.00 | 0.01 / 0.01 / 0.01 |
| 40 | −3.67 / −3.67 / −3.65 | 0.03 / 0.01 / 0.00 | 0.01 / 0.01 / 0.00 |
